# Ion migration and ionic conductivity: CsNa5O3, polymorph S3

The DFT runs are in VASP (r²SCAN+rVV10).

The nominal charges in CsNa5O3 are Cs +1, Na +1 and O -2.

Barrier for an Na vacancy to cross polymorph S3 over Na's own sites only, by nudged elastic bands in the learned potential,
  which was given the vacancy's nominal charge (288 sites; 30 of 30 bands converged); each is a saddle above the lowest vacancy, and ± is the change in the limiting hop's own barrier in a larger box,
  though a way in more directions may need an earlier row's hop too, and share its error; indices refer to the smallest cell (a, b, c = 3.91, 3.91, 22.74 Å; α, β, γ = 85°, 85°, 60°), whose axes needn't be the conventional cell's; hops over 3.91 Å were tried only where needed to join the sites, so a barrier may be too high
crosses                    barrier (eV)
along [1 0 0]              0.25 ± 0.02
within the (0 0 1) planes  0.25 ± 0.02
in a further direction     no path among the hops tried

Barrier for an O vacancy to cross polymorph S3 over O's own sites only, by nudged elastic bands in the learned potential,
  which was given the vacancy's nominal charge (288 sites; 20 of 20 bands converged); each is a saddle above the lowest vacancy, and ± is the change in the limiting hop's own barrier in a larger box,
  though a way in more directions may need an earlier row's hop too, and share its error; indices refer to the smallest cell (a, b, c = 3.91, 3.91, 22.74 Å; α, β, γ = 85°, 85°, 60°), whose axes needn't be the conventional cell's; hops over 5.51 Å were tried only where needed to join the sites, so a barrier may be too high
crosses                    barrier (eV)
along [1 0 0]              0.96 ± 0.02
within the (0 0 1) planes  0.96 ± 0.02
in a further direction     no path among the hops tried

The potential against DFT, at the potential's geometries, on the hop that limits Na's crossing along [1 0 0] (eV)
potential, 288 sites: the hop's lower end above the lowest vacancy                         0.000
potential, 288 sites: its saddle above that end                                            0.248
potential, the hop found again for this check in 72 sites: its saddle above its lower end  0.257
r²SCAN+rVV10, at those two geometries                                                      0.300
DFT less the potential, 72 sites                                                           0.043

Molecular dynamics with 3 of 160 Na ions taken out, 120 ps each; a hop is a move of over 1.8 Å in 2 ps, even if later undone, while the ions' counts compare the run's end with its start; D and σ are means over three directions, and include any bounded motion too slow to level off in the run; ± is from resampling the ions, or for σ together from blocks; nominal charges, no dopants to trap vacancies, and an upper limit where under two ions went 6 Å
T (K)  hops  ions beyond 2 Å  beyond 6 Å  D (cm²/s)                  σ, ions independent (S/cm)  σ, all together over 5 ps (S/cm)
340    5     3                0           not resolved
510    20    15               0           at most 1.08e-7 ± 3.06e-8  at most 1.23e-2 ± 3.47e-3   at most 3.46e-2 ± 5.19e-3
680    72    45               0           at most 4.25e-7 ± 6.39e-8  at most 3.54e-2 ± 5.32e-3   at most 6.92e-2 ± 1.11e-2
850    169   96               10          1.18e-6 ± 1.24e-7          7.71e-2 ± 8.10e-3           1.31e-1 ± 3.22e-2
1020   320   119              22          2.61e-6 ± 2.56e-7          1.39e-1 ± 1.37e-2           1.18e-1 ± 1.89e-2

The same crystal with no Na taken out
T (K)  D (cm²/s)
1025   8.21e-7 ± 2.20e-7

The three principal values of Na's D with vacancies at 1020 K (cm²/s)
3.21e-6  2.79e-6  1.84e-6

Elements whose vacancies were not tried
Cs

Wall time and hardware
Nudged elastic bands of Na and O in the learned potential, 71 to 647 atoms, 52715 configurations: 147 s on one NVIDIA H100
Two single points in VASP, r²SCAN+rVV10, 71 atoms, a 3×3×1 mesh: 2709 s on 16 CPU cores
